# Carrier masses: RbMgAuBr4, polymorph S2

The nominal charges in RbMgAuBr4 are Rb +1, Mg +2, Au +1 and Br -1.

Band edges (VASP, r²SCAN without spin–orbit coupling; interpolated by BoltzTraP2)
| State | Share that it stands for at 300 K | k-points | Valence top (eV) | Conduction bottom (eV) | Gap (eV) | Fit's miss at held-out points (meV) |
| --- | --- | --- | --- | --- | --- | --- |
| S2 | 1.00 | 59 | 0.823 | 3.792 | 2.969 | 1.2 |

Effective masses at 300 K and a net doping of 10¹⁷ per cm³, in mₑ (BoltzTraP2; the conductivity mass is the harmonic mean of three perpendicular axes; k and [u v w], a lattice direction within 8°, refer to the cell that was run, which may be oblique and unlike the conventional one, and directions in round brackets are Cartesian in its frame; ± is the largest change with a tenth of the k-points left out)
| State | Carriers | Edge's character in the run that relaxed the cell | Edge at k | Valleys there, with spin | Band's width (eV) | Conductivity mass | Lightest | Heaviest | Density-of-states mass |
| --- | --- | --- | --- | --- | --- | --- | --- | --- | --- |
| S2 | holes | Au d 53%, Br p 38% | (0.333, 0.25, 0.5), in a valley that is flat to 14 meV as far as (0.5, 0, 0.5) | 2 | 0.08 | 14.5 ± 0.2 | 8.8 along (0.83, 0.55, −0.07) | over 30 along (−0.21, 0.43, 0.88) | 6.3 |
| S2 | electrons | Br p 28%, Au d 27%, Br s 18%, Au s 14% | (0, 0, 0) | 2 | 0.54 | 0.725 ± 0.016 | 0.62 along [−1 1 0] | 0.91 along [−2 −1 2] | 0.65 |

The undoped crystal, with the gap for atoms at rest as these bands have it
| State | T (K) | Gap (eV) | N_c (per cm³) | N_v (per cm³) | Carriers of each kind (per cm³) |
| --- | --- | --- | --- | --- | --- |
| S2 | 300 | 2.97 | 1.3×10¹⁹ | 4.0×10²⁰ | 8.4×10⁻⁶ |
| S2 | 600 | 2.97 | 4.4×10¹⁹ | 7.6×10²⁰ | 6.2×10⁷ |
| S2 | 900 | 2.97 | 9.0×10¹⁹ | 1.1×10²¹ | 1.5×10¹² |

The doped crystal at 300 K with one time between collisions (none for a conductivity mass over 3, and no Hall factor across an axis with such a mass)
| State | Carriers | Hall factor at 10¹⁷, for a field along the lightest, middle and heaviest axes |
| --- | --- | --- |
| S2 | electrons | 1.05, 1.05, 1.03 |

No mobility from the Boltzmann equation
For holes: The holes' conductivity mass is over 3 electron masses, so they would go only about an atomic spacing between collisions, and band transport doesn't describe them.
For electrons: It would need the static permittivity and the elastic constants of this cell from DFT.

Wall time and hardware
VASP, r²SCAN, the density and the bands at 59 k-points, with their fit; 56 atoms; 8310 s on 60 CPUs (AMD EPYC)
BoltzTraP2, four fits of the bands with their transport sums; 56 atoms; 10 s on 4 CPUs (AMD EPYC)
BoltzTraP2, one fit with the sums for the Hall factor; 56 atoms; 6 s on 16 CPUs (AMD EPYC)
